# Phonons of ReMo3 in DFT: BaReMo5

Calculated with VASP (r²SCAN+rVV10) and phonopy.

## The displacements

| Run | Atom | Displacement (Å) | Energy above the undisplaced cell (meV) | Restoring force over displacement (eV/Å²) | Electronic steps |
| --- | --- | --- | --- | --- | --- |
| 1 | Mo 1 | 0.0179 0.0089 0.0000 | 2.46 | 15.069 | 16 |
| 2 | Mo 1 | 0.0000 −0.0179 0.0089 | 1.82 | 10.476 | 26 |
| 3 | Mo 1 | 0.0089 0.0000 −0.0179 | 1.90 | 11.702 | 21 |
| 4 | Re 55 | 0.0179 0.0089 0.0000 | 2.59 | 12.954 | 19 |
| 5 | Re 64 | 0.0179 0.0089 0.0000 | 2.61 | 12.968 | 40 |
| 6 | Mo 1 | −0.0179 −0.0089 0.0000 | 3.55 | 15.090 | 48 |
| 7 | Mo 1 | 0.0000 0.0179 −0.0089 | 2.39 | 10.474 | 42 |
| 8 | Mo 1 | −0.0089 0.0000 0.0179 | 2.78 | 11.714 | 45 |
| 9 | Re 55 | −0.0179 −0.0089 0.0000 | 2.60 | 12.950 | 94 |
| 10 | Re 64 | −0.0179 −0.0089 0.0000 | 2.48 | 12.853 | 60 |

## The run that the report quotes

```
DAV:  42    -0.240791194045E+04    0.55710E-03   -0.98124E-04 24776   0.870E-02    0.557E-01
DAV:  43    -0.240791163767E+04    0.30277E-03   -0.69455E-04 23152   0.613E-02    0.397E-01
DAV:  44    -0.240791162777E+04    0.99035E-05   -0.20238E-04 26744   0.331E-02    0.320E-01
DAV:  45    -0.240791160174E+04    0.26032E-04   -0.45341E-05 22832   0.158E-02    0.290E-01
DAV:  46    -0.240791159194E+04    0.97998E-05   -0.23350E-05 17280   0.109E-02    0.167E-01
DAV:  47    -0.240791159321E+04   -0.12711E-05   -0.31102E-05 18592   0.122E-02    0.114E-01
DAV:  48    -0.240791159278E+04    0.43306E-06   -0.42613E-06 11256   0.959E-03
   1 F= -.24079116E+04 E0= -.24077618E+04  d E =-.299533E+00
```

```
  FREE ENERGIE OF THE ION-ELECTRON SYSTEM (eV)
  ---------------------------------------------------
  free  energy   TOTEN  =     -2407.91159278 eV

  energy  without entropy=    -2407.61206011  energy(sigma->0) =    -2407.76182644
 POSITION                                       TOTAL-FORCE (eV/Angst)
 -----------------------------------------------------------------------------------
      6.21182     -4.99271     -2.49188         0.317380      0.081340     -0.005587
     11.21347     -4.98376     -2.49188         0.012238     -0.013049     -0.006086
      6.22970     -0.00000     -7.47565         0.022232     -0.011304     -0.006521
      6.22970      0.00000     -2.49188         0.022173     -0.012018     -0.008422
     11.21347      0.00000     -2.49188         0.010402     -0.011576     -0.006804
      6.22970     -4.98376      2.49188         0.026201     -0.012652     -0.005938
      1.24594      0.00000     -2.49188         0.024094     -0.014332     -0.004308
     11.21347     -0.00000     -7.47565         0.023947     -0.015113     -0.003614
      1.24594     -4.98376      2.49188         0.026009     -0.013003     -0.008596
      8.72159     -4.98376     -2.49188        -0.114601      0.017605      0.005860
      3.73782      0.00000     -7.47565        -0.022663      0.007642      0.008830
      8.72159      0.00000     -7.47565        -0.022854      0.014785      0.007751
      8.72159     -0.00000     -2.49188        -0.022786      0.014144      0.005452
      3.73782     -4.98376     -2.49188        -0.118882      0.014342      0.006156
      8.72159     -4.98376      2.49188        -0.023055      0.014321      0.003341
      3.73782     -0.00000     -2.49188        -0.018032      0.015831      0.004363
     13.70535      0.00000     -7.47565        -0.022487      0.014526      0.004695
      3.73782     -4.98376      2.49188        -0.025471      0.012614      0.009005
      4.98376     -7.47565     -3.73782         0.002617     -0.030414      0.017759
      9.96753      2.49188     -8.72159         0.010408     -0.006800      0.028327
      0.00000     -2.49188      1.24594         0.012539     -0.005792      0.025835
      4.98376     -2.49188     -3.73782         0.019741     -0.004649      0.028082
      9.96753     -2.49188     -3.73782         0.007857     -0.006322      0.026150
      4.98376     -7.47565      1.24594         0.011752     -0.006504      0.026790
      9.96753      2.49188     -3.73782         0.010855     -0.005157      0.025660
      4.98376     -2.49188      1.24594         0.012602     -0.007683      0.027767
      9.96753     -2.49188      1.24594         0.011601     -0.006927      0.026736
      4.98376     -7.47565     -1.24594        -0.020432     -0.018576     -0.015879
      9.96753      2.49188     -6.22970        -0.014530      0.004930     -0.028170
      4.98376     -2.49188     -6.22970        -0.010947      0.004702     -0.027781
      4.98376     -2.49188     -1.24594        -0.004869      0.007141     -0.029231
      9.96753     -2.49188     -1.24594        -0.015147      0.002883     -0.026805
      4.98376     -7.47565      3.73782        -0.012419      0.003615     -0.026114
      9.96753      2.49188     -1.24594        -0.013126      0.008432     -0.024750
      9.96753     -2.49188     -6.22970        -0.012250      0.005421     -0.026719
      0.00000     -7.47565      3.73782        -0.011879      0.006553     -0.027524
      7.47565     -6.22970     -4.98376        -0.002112     -0.023948     -0.008279
      7.47565      3.73782      0.00000        -0.006966     -0.025831     -0.010817
      2.49188     -1.24594     -0.00000        -0.005138     -0.026214     -0.012706
      7.47565     -1.24594     -4.98376        -0.005443     -0.026681     -0.011316
     12.45941     -1.24594     -4.98376        -0.007680     -0.026816     -0.010569
      7.47565     -6.22970     -0.00000        -0.003406     -0.024882     -0.014389
     12.45941      3.73782     -4.98376        -0.006307     -0.026844     -0.012789
      7.47565     -1.24594     -0.00000        -0.004680     -0.027940     -0.011892
      2.49188     -6.22970     -0.00000        -0.007743     -0.027852     -0.011637
      2.49188      1.24594      0.00000         0.005750      0.026106      0.010187
      7.47565      1.24594     -0.00000         0.006207      0.025235      0.012706
      2.49188     -3.73782     -0.00000         0.003167      0.028248      0.011634
      7.47565     -3.73782     -4.98376         0.000774      0.022833      0.031528
     12.45941     -3.73782     -4.98376         0.005247      0.026240      0.013777
      7.47565      1.24594     -4.98376         0.005779      0.025252      0.012714
     12.45941      1.24594     -4.98376         0.003991      0.027819      0.011699
      7.47565     -3.73782     -0.00000         0.000248      0.021752     -0.009823
      2.49188     -8.72159     -0.00000         0.005688      0.026398      0.010875
      4.98376     -4.98376     -4.98376        -0.010950     -0.000781     -0.027268
      9.96753     -4.98376     -4.98376        -0.001623      0.001031      0.003232
      0.00000      0.00000      0.00000        -0.001581     -0.002807     -0.005794
      4.98376     -0.00000     -4.98376        -0.001499     -0.000328      0.003366
      9.96753     -0.00000     -4.98376        -0.002012     -0.001118     -0.002256
      4.98376     -4.98376     -0.00000        -0.011160     -0.000055      0.026734
      9.96753     -4.98376     -0.00000        -0.002292      0.000555     -0.000851
      4.98376      0.00000     -0.00000        -0.001020      0.001266      0.002034
      9.96753      0.00000     -0.00000        -0.001764      0.000062      0.001533
      7.47565     -7.47565     -2.49188         0.002081      0.004173      0.000585
     12.45941      2.49188     -7.47565        -0.000661      0.000999     -0.003184
      7.47565     -2.49188     -7.47565        -0.002451      0.000503     -0.000172
      7.47565     -2.49188     -2.49188        -0.021260     -0.040331     -0.000545
     12.45941     -2.49188     -2.49188        -0.000384     -0.005501     -0.000565
      7.47565      2.49188     -2.49188        -0.000282     -0.002658     -0.001136
      2.49188     -2.49188     -2.49188        -0.006494      0.004165      0.001432
      7.47565     -2.49188      2.49188        -0.000337     -0.001654     -0.000870
      2.49188     -7.47565      2.49188        -0.001905      0.000646      0.003113
 -----------------------------------------------------------------------------------
    total drift:                                0.000547     -0.000121     -0.000291
```

## Frequencies at the wave vectors that the supercell holds, in THz

(−0.222, 0.444, −0.111): 2.67 2.91 2.96 3.12 3.62 3.81 3.94 3.99 4.12 4.33 4.42 4.58 4.97 5.08 5.45 5.55 6.17 6.29 6.50 6.65 6.82 7.14 8.07 8.17

(−0.333, −0.333, 0.333): 3.34 3.34 3.53 3.66 3.66 4.01 4.07 4.07 4.33 4.33 4.64 5.15 5.19 5.19 5.30 5.30 5.95 6.28 6.28 6.72 6.78 7.67 7.73 7.73

Further known sources of error: the form of the fit or interpolation.
